# Self-consistent phonons for S17: In2Ni3Si3

Its self-consistent runs, the preliminary ones and those for corrections included. Energies and band edges depend on the program, functional, cutoff and k-points. This build of our DFT code has its own zero of energy, so its totals and levels can't be compared with an earlier build's, and its gaps can differ too
| Program | Functional | Cutoff (eV) | Cell | Å³/atom | k-points | Energy (eV) | Pressure (GPa) | Largest force (eV/Å) |
| --- | --- | --- | --- | --- | --- | --- | --- | --- |
| Our DFT code | r2scan+rvv10 | 500 | Ni6In4Si6 | 15.600 | 15 | −83.73801 | 0.117 | 0.0563 |
| Our DFT code | r2scan+rvv10 | 500 | Ni6In4Si6 | 15.629 | 50 | −83.76585 | −0.014 | 0.0067 |
| Our DFT code | r2scan+rvv10 | 500 | Ni6In4Si6 | 15.629 | 112 | −83.74737 | −0.008 | 0.0421 |
| Our DFT code | r2scan+rvv10 | 500 | Ni6In4Si6 | 15.629 | 72 | −83.75248 | −0.006 | 0.0482 |
| Our DFT code | r2scan+rvv10 | 500 | Ni24In16Si24 | 15.867 | 18 | −332.02150 | −0.680 | 2.0612 |
| Our DFT code | r2scan+rvv10 | 500 | Ni24In16Si24 | 15.867 | 18 | −332.04622 | −0.408 | 1.7770 |
| Our DFT code | r2scan+rvv10 | 500 | Ni24In16Si24 | 15.867 | 18 | −332.47892 | −0.605 | 2.1714 |
| Our DFT code | r2scan+rvv10 | 500 | Ni24In16Si24 | 15.867 | 18 | −332.05923 | −0.434 | 1.9549 |
| Our DFT code | r2scan+rvv10 | 500 | Ni24In16Si24 | 15.867 | 18 | −332.12089 | −0.004 | 2.6248 |
| Our DFT code | r2scan+rvv10 | 500 | Ni24In16Si24 | 15.867 | 18 | −332.24113 | −0.586 | 2.0830 |
| Our DFT code | r2scan+rvv10 | 500 | Ni24In16Si24 | 15.867 | 18 | −332.50374 | −0.048 | 1.9094 |
| Our DFT code | r2scan+rvv10 | 500 | Ni24In16Si24 | 15.867 | 18 | −332.86375 | −0.159 | 1.6275 |
| Our DFT code | r2scan+rvv10 | 500 | Ni24In16Si24 | 15.867 | 18 | −331.77962 | −0.400 | 2.5817 |
| Our DFT code | r2scan+rvv10 | 500 | Ni24In16Si24 | 15.867 | 18 | −332.18088 | −1.180 | 1.6099 |
| Our DFT code | r2scan+rvv10 | 500 | Ni24In16Si24 | 15.867 | 18 | −332.08795 | −0.760 | 2.0211 |
| Our DFT code | r2scan+rvv10 | 500 | Ni24In16Si24 | 15.867 | 18 | −332.05277 | −0.495 | 1.9466 |
| Our DFT code | r2scan+rvv10 | 500 | Ni24In16Si24 | 15.867 | 18 | −332.01501 | 0.031 | 2.1593 |
| Our DFT code | r2scan+rvv10 | 500 | Ni24In16Si24 | 15.867 | 18 | −331.96875 | −0.603 | 1.9795 |
